# More states and competing phases in DFT: GdMnSbO5

DFT here is VASP in r²SCAN+rVV10.

Gd3SbO7, as DFT relaxed it:
Cmcm; a 7.479, b 10.612, c 7.541, α 90.0, β 90.0, γ 90.0
Gd 4b 0.500 0.000 0.500
Gd 8g 0.766 0.234 0.750
Sb 4a 0.000 0.000 0.500
O 16h 0.805 0.124 0.470
O 4c 0.500 0.566 0.750
O 4c 0.500 0.130 0.750
O 4c 0.500 0.864 0.750
Gd has 7 or 8 O at 2.23–2.64 Å; Sb has 6 O at 1.97–2.01 Å.

The relaxation of Gd3SbO7 on the coarser k-mesh, printed by the script:
step   energy/eV  volume/Å³  force/(eV/Å)  pressure/GPa  cycles
   1  -443.87269    301.473        0.0567        -1.086      26
   2  -443.87957    299.271        0.0078         0.005      17

VASP's OSZICAR for Gd3SbO7, on the final 4×4×3 k-mesh:
       N       E                     dE             d eps       ncg     rms          rms(c)
DAV:   1     0.403654571743E+04    0.40365E+04   -0.84351E+04 16832   0.860E+03
DAV:   2     0.118703816625E+04   -0.28495E+04   -0.22947E+04 15094   0.148E+03
DAV:   3    -0.157618751066E+03   -0.13447E+04   -0.11716E+04 16848   0.519E+02
DAV:   4    -0.481064090576E+03   -0.32345E+03   -0.30752E+03 18492   0.286E+02
DAV:   5    -0.507945061647E+03   -0.26881E+02   -0.26353E+02 18984   0.861E+01
DAV:   6    -0.509668257318E+03   -0.17232E+01   -0.16950E+01 18912   0.201E+01    0.164E+02
DAV:   7    -0.441786670213E+03    0.67882E+02   -0.65250E+01 15024   0.963E+01    0.101E+02
DAV:   8    -0.442748081269E+03   -0.96141E+00   -0.34778E+01 18712   0.525E+01    0.149E+02
DAV:   9    -0.443163846798E+03   -0.41577E+00   -0.52868E+00 17728   0.180E+01    0.206E+02
DAV:  10    -0.443654724557E+03   -0.49088E+00   -0.12484E+01 16896   0.511E+01    0.133E+02
DAV:  11    -0.444043842301E+03   -0.38912E+00   -0.37156E+00 17688   0.137E+01    0.117E+02
DAV:  12    -0.443947428198E+03    0.96414E-01   -0.57901E-01 18080   0.856E+00    0.653E+01
DAV:  13    -0.443896424482E+03    0.51004E-01   -0.38255E-01 18304   0.459E+00    0.417E+01
DAV:  14    -0.443896361258E+03    0.63224E-04   -0.16343E-01 18744   0.216E+00    0.317E+01
DAV:  15    -0.443888963601E+03    0.73977E-02   -0.44825E-02 18176   0.182E+00    0.143E+01
DAV:  16    -0.443889851074E+03   -0.88747E-03   -0.30404E-02 18864   0.942E-01    0.621E+00
DAV:  17    -0.443889443626E+03    0.40745E-03   -0.10245E-02 18120   0.104E+00    0.699E-01
DAV:  18    -0.443889957493E+03   -0.51387E-03   -0.73635E-03 18688   0.445E-01    0.288E+00
DAV:  19    -0.443890179746E+03   -0.22225E-03   -0.25432E-03 18720   0.234E-01    0.189E+00
DAV:  20    -0.443890299464E+03   -0.11972E-03   -0.10992E-03 18760   0.170E-01    0.198E+00
DAV:  21    -0.443890319751E+03   -0.20287E-04   -0.53245E-04 18624   0.115E-01    0.154E+00
DAV:  22    -0.443890332208E+03   -0.12457E-04   -0.25314E-04 17744   0.680E-02    0.103E+00
DAV:  23    -0.443890325187E+03    0.70211E-05   -0.10725E-04 15120   0.744E-02    0.424E-01
DAV:  24    -0.443890328508E+03   -0.33215E-05   -0.61206E-05 12656   0.504E-02
   1 F= -.44389033E+03 E0= -.44389033E+03  d E =-.747468E-12  mag=    42.0000

Sb, as DFT relaxed it:
R-3m; a 4.335, b 4.335, c 11.390, α 90.0, β 90.0, γ 120.0
Sb 6c 0.000 0.000 0.733
Sb has 6 neighbours at 2.92–3.39 Å.

The relaxation of Sb on the coarser k-mesh, printed by the script:
step  energy/eV  volume/Å³  force/(eV/Å)  pressure/GPa  cycles
   1  -50.66939     62.534        0.0148        -0.148      10
   2  -50.66781      61.29        0.0093         0.607       9
   3  -50.66974     62.091        0.0198         0.028      12
   4  -50.65964     62.091         0.086        -0.042      10
   5  -50.65835     60.854        0.0974         0.698       9
   6  -50.66031     61.625        0.0182         0.096      10
   7  -50.66063     61.627        0.0001         0.216       9
   8  -50.66037     61.971        0.0112        -0.228      13
   9  -50.66061     61.793        0.0006        -0.081      10

VASP's OSZICAR for Sb, on the final 9×11×9 k-mesh:
       N       E                     dE             d eps       ncg     rms          rms(c)
DAV:   1    -0.506499538968E+02   -0.50650E+02   -0.65501E-01 42592   0.145E+01    0.455E-01
DAV:   2    -0.506576955317E+02   -0.77416E-02   -0.40188E-02 48004   0.233E+00    0.373E-01
DAV:   3    -0.506608792523E+02   -0.31837E-02   -0.51320E-03 41968   0.767E-01    0.607E-02
DAV:   4    -0.506609695945E+02   -0.90342E-04   -0.61063E-04 47436   0.323E-01    0.391E-02
DAV:   5    -0.506609646688E+02    0.49257E-05   -0.87728E-05 46544   0.212E-01    0.787E-03
DAV:   6    -0.506609698460E+02   -0.51772E-05   -0.42583E-06 26908   0.513E-02    0.584E-03
DAV:   7    -0.506609672440E+02    0.26021E-05   -0.16562E-06 25856   0.246E-02    0.181E-03
DAV:   8    -0.506609682030E+02   -0.95900E-06   -0.29471E-07 19844   0.289E-02    0.779E-04
DAV:   9    -0.506609681140E+02    0.89007E-07   -0.18921E-07 18804   0.111E-02
   1 F= -.50660968E+02 E0= -.50660613E+02  d E =-.710953E-03

Gd3Sb5O12, as DFT relaxed it:
I-43m; a 10.826, b 10.826, c 10.826, α 90.0, β 90.0, γ 90.0
Gd 12d 0.250 0.000 0.500
Sb 12e 0.000 0.721 0.000
Sb 8c 0.243 0.757 0.243
O 24g 0.393 0.900 0.100
O 24g 0.662 0.139 0.861
Gd has 8 O at 2.27–2.61 Å; Sb has 3 or 4 O at 1.96–2.22 Å.

The relaxation of Gd3Sb5O12 on the coarser k-mesh, printed by the script:
step   energy/eV  volume/Å³  force/(eV/Å)  pressure/GPa  cycles
   1  -729.81653    642.181        0.0846         -1.04      37
   2  -729.82633    629.423        0.0877         0.328      21
   3  -729.84691    634.407        0.0127         0.085      20

VASP's OSZICAR for Gd3Sb5O12, on the final 3×3×3 k-mesh:
       N       E                     dE             d eps       ncg     rms          rms(c)
DAV:   1     0.114826615965E+05    0.11483E+05   -0.66872E+04  7068   0.139E+04
DAV:   2     0.497140575180E+04   -0.65113E+04   -0.50626E+04  4568   0.234E+03
DAV:   3     0.138468240113E+04   -0.35867E+04   -0.32531E+04  5800   0.647E+02
DAV:   4    -0.217455507090E+02   -0.14064E+04   -0.12591E+04  8252   0.543E+02
DAV:   5    -0.542244191877E+03   -0.52050E+03   -0.43122E+03  8672   0.459E+02
DAV:   6    -0.752392562189E+03   -0.21015E+03   -0.19250E+03  8752   0.365E+02    0.155E+03
DAV:   7    -0.722684341570E+03    0.29708E+02   -0.84716E+02  8488   0.268E+02    0.370E+02
DAV:   8    -0.729027805435E+03   -0.63435E+01   -0.16597E+02  7520   0.160E+02    0.294E+02
DAV:   9    -0.726537722122E+03    0.24901E+01   -0.79584E+01  8712   0.601E+01    0.128E+02
DAV:  10    -0.728983614054E+03   -0.24459E+01   -0.25817E+01  8232   0.291E+01    0.731E+01
DAV:  11    -0.729413996058E+03   -0.43038E+00   -0.37254E+00  8592   0.106E+01    0.780E+01
DAV:  12    -0.729555403531E+03   -0.14141E+00   -0.11437E+00  8784   0.358E+00    0.893E+01
DAV:  13    -0.729750177325E+03   -0.19477E+00   -0.28191E+00  8168   0.193E+01    0.585E+01
DAV:  14    -0.730017645621E+03   -0.26747E+00   -0.19399E+00  8664   0.675E+00    0.831E+01
DAV:  15    -0.729797712175E+03    0.21993E+00   -0.59744E-01  8208   0.726E+00    0.507E+01
DAV:  16    -0.729812026744E+03   -0.14315E-01   -0.55772E-01  8808   0.292E+00    0.203E+01
DAV:  17    -0.729831306067E+03   -0.19279E-01   -0.16092E-01  8448   0.262E+00    0.149E+01
DAV:  18    -0.729836676939E+03   -0.53709E-02   -0.10319E-01  8704   0.116E+00    0.978E+00
DAV:  19    -0.729843180639E+03   -0.65037E-02   -0.60187E-02  8816   0.704E-01    0.835E+00
DAV:  20    -0.729845487604E+03   -0.23070E-02   -0.40250E-02  8800   0.554E-01    0.616E+00
DAV:  21    -0.729847905777E+03   -0.24182E-02   -0.32405E-02  8576   0.577E-01    0.137E+00
DAV:  22    -0.729849704911E+03   -0.17991E-02   -0.17511E-02  8832   0.350E-01    0.924E-01
DAV:  23    -0.729850790768E+03   -0.10859E-02   -0.11511E-02  8832   0.293E-01    0.318E-01
DAV:  24    -0.729851560598E+03   -0.76983E-03   -0.75105E-03  8832   0.206E-01    0.812E-02
DAV:  25    -0.729852058423E+03   -0.49783E-03   -0.49920E-03  8832   0.159E-01    0.191E-01
DAV:  26    -0.729852396063E+03   -0.33764E-03   -0.33939E-03  8640   0.123E-01    0.179E-01
DAV:  27    -0.729852621720E+03   -0.22566E-03   -0.22938E-03  8688   0.102E-01    0.775E-02
DAV:  28    -0.729852773870E+03   -0.15215E-03   -0.15522E-03  8208   0.896E-02    0.255E-02
DAV:  29    -0.729852877276E+03   -0.10341E-03   -0.10540E-03  7368   0.731E-02    0.218E-02
DAV:  30    -0.729852945917E+03   -0.68641E-04   -0.69324E-04  5880   0.633E-02    0.257E-02
DAV:  31    -0.729852993549E+03   -0.47632E-04   -0.46788E-04  5456   0.592E-02    0.369E-02
DAV:  32    -0.729853021662E+03   -0.28113E-04   -0.30993E-04  4872   0.499E-02    0.342E-02
DAV:  33    -0.729853040384E+03   -0.18722E-04   -0.20582E-04  4280   0.500E-02    0.212E-02
DAV:  34    -0.729853053242E+03   -0.12858E-04   -0.13870E-04  3960   0.401E-02    0.911E-03
DAV:  35    -0.729853061620E+03   -0.83774E-05   -0.91158E-05  3552   0.407E-02
   1 F= -.72985306E+03 E0= -.72985306E+03  d E =-.475147E-28  mag=    42.0000

GdMnO3, as DFT relaxed it:
Pnma; a 5.618, b 7.599, c 5.310, α 90.0, β 90.0, γ 90.0
Gd 4c 0.566 0.250 0.516
Mn 4b 0.000 0.000 0.500
O 4c 0.971 0.250 0.402
O 8d 0.806 0.050 0.798
Gd has 8 O at 2.28–2.66 Å; Mn has 6 O at 1.96–2.06 Å.

The relaxation of GdMnO3 on the coarser k-mesh, printed by the script:
step   energy/eV  volume/Å³  force/(eV/Å)  pressure/GPa  cycles
   1  -355.39182    228.836         0.078        -1.744      31
   2  -355.40448    226.681        0.0115         0.095      21

VASP's OSZICAR for GdMnO3, on the final 6×6×5 k-mesh:
       N       E                     dE             d eps       ncg     rms          rms(c)
DAV:   1     0.507733075066E+04    0.50773E+04   -0.82152E+04 35512   0.277E+03
DAV:   2     0.107637282267E+04   -0.40010E+04   -0.35964E+04 34368   0.107E+03
DAV:   3    -0.120877604447E+03   -0.11973E+04   -0.10504E+04 46944   0.540E+02
DAV:   4    -0.406378170355E+03   -0.28550E+03   -0.25107E+03 57808   0.310E+02
DAV:   5    -0.442558903261E+03   -0.36181E+02   -0.33735E+02 58840   0.153E+02
DAV:   6    -0.446819998218E+03   -0.42611E+01   -0.39531E+01 59872   0.362E+01    0.171E+02
DAV:   7    -0.352185921481E+03    0.94634E+02   -0.16221E+02 53376   0.125E+02    0.788E+01
DAV:   8    -0.353798190724E+03   -0.16123E+01   -0.27107E+01 58664   0.436E+01    0.925E+01
DAV:   9    -0.354075577441E+03   -0.27739E+00   -0.47319E+00 56488   0.190E+01    0.125E+02
DAV:  10    -0.355219564697E+03   -0.11440E+01   -0.69065E+00 50960   0.300E+01    0.101E+02
DAV:  11    -0.355553063646E+03   -0.33350E+00   -0.41167E+00 54616   0.206E+01    0.111E+02
DAV:  12    -0.355624557474E+03   -0.71494E-01   -0.53797E-01 56432   0.514E+00    0.110E+02
DAV:  13    -0.355620922376E+03    0.36351E-02   -0.22681E-01 58888   0.446E+00    0.944E+01
DAV:  14    -0.355466370938E+03    0.15455E+00   -0.33673E-01 55648   0.684E+00    0.446E+01
DAV:  15    -0.355456728297E+03    0.96426E-02   -0.15095E-01 59680   0.227E+00    0.390E+01
DAV:  16    -0.355455536553E+03    0.11917E-02   -0.48587E-02 58968   0.154E+00    0.242E+01
DAV:  17    -0.355437634880E+03    0.17902E-01   -0.77404E-02 55032   0.215E+00    0.287E+00
DAV:  18    -0.355442089590E+03   -0.44547E-02   -0.76805E-02 58184   0.163E+00    0.109E+01
DAV:  19    -0.355443256926E+03   -0.11673E-02   -0.13651E-02 58776   0.844E-01    0.599E+00
DAV:  20    -0.355443679771E+03   -0.42285E-03   -0.72929E-03 58336   0.545E-01    0.443E-01
DAV:  21    -0.355443936943E+03   -0.25717E-03   -0.34839E-03 59776   0.332E-01    0.755E-01
DAV:  22    -0.355444043935E+03   -0.10699E-03   -0.18677E-03 59904   0.201E-01    0.360E-01
DAV:  23    -0.355444139061E+03   -0.95126E-04   -0.10567E-03 59848   0.168E-01    0.153E-01
DAV:  24    -0.355444206413E+03   -0.67352E-04   -0.63084E-04 59800   0.122E-01    0.253E-01
DAV:  25    -0.355444245032E+03   -0.38619E-04   -0.36814E-04 54808   0.964E-02    0.755E-02
DAV:  26    -0.355444268422E+03   -0.23390E-04   -0.21772E-04 49904   0.670E-02    0.121E-01
DAV:  27    -0.355444283410E+03   -0.14988E-04   -0.12446E-04 39296   0.521E-02    0.443E-02
DAV:  28    -0.355444292390E+03   -0.89802E-05   -0.69199E-05 29568   0.428E-02    0.322E-02
DAV:  29    -0.355444297943E+03   -0.55534E-05   -0.42361E-05 25592   0.350E-02
   1 F= -.35544430E+03 E0= -.35543920E+03  d E =-.101869E-01  mag=    44.0000
